# A search for the first reaction for F1-1: KRbTa3AuO9

Its self-consistent runs, the preliminary ones and those for corrections included. Energies and band edges depend on the cutoff and k-points, and different programs and functionals share no zero
| Program | Functional | Cutoff (eV) | Cell | Å³/atom | k-points | Energy (eV) | Pressure (GPa) | Largest force (eV/Å) |
| --- | --- | --- | --- | --- | --- | --- | --- | --- |
| VASP | r2scan+rvv10 (spin) | 500 | Au4O6 | 13.332 | 12 | −233.86840 |  | 0.1084 |
| VASP | r2scan+rvv10 | 600 | Au4O6 | 12.980 | 10 | −233.91431 | 0.124 | 0.0069 |
| VASP | r2scan+rvv10 | 600 | Au4O6 | 12.980 | 44 | −233.91464 | 0.138 | 0.0080 |
| VASP | r2scan+rvv10 (spin) | 500 | K4Ta8O22 | 12.392 | 4 | −669.77769 |  | 0.0743 |
| VASP | r2scan+rvv10 | 600 | K4Ta8O22 | 12.300 | 4 | −669.82407 | 0.037 | 0.0143 |
| VASP | r2scan+rvv10 | 600 | K4Ta8O22 | 12.300 | 10 | −669.82585 | 0.021 | 0.0152 |
| VASP | r2scan+rvv10 (spin) | 500 | Rb1Ta1O3 | 13.337 | 14 | −98.36194 |  | 0.2224 |
| VASP | r2scan+rvv10 | 600 | Rb1Ta1O3 | 13.127 | 12 | −98.37340 | 0.138 | 0.0245 |
| VASP | r2scan+rvv10 | 600 | Rb1Ta1O3 | 13.127 | 40 | −98.37853 | 0.097 | 0.0730 |
| VASP | r2scan+rvv10 (spin) | 500 | Rb4Ta4O12 | 16.661 | 8 | −393.30825 |  | 0.1655 |
| VASP | r2scan+rvv10 | 600 | Rb4Ta4O12 | 16.462 | 6 | −393.33795 | 0.108 | 0.0112 |
| VASP | r2scan+rvv10 | 600 | Rb4Ta4O12 | 16.462 | 23 | −393.33869 | −0.018 | 0.0118 |
| VASP | r2scan+rvv10 | 600 | O1H2 | 650.000 | 1 | −15.06425 | −0.002 | 0.0013 |
| VASP | r2scan+rvv10 | 600 | O1H2 | 650.000 | 1 | −15.06426 | −0.002 | 0.0012 |
| VASP | r2scan+rvv10 (spin) | 500 | H24O12 | 7.553 | 6 | −189.25167 |  | 0.1471 |
| VASP | r2scan+rvv10 | 600 | H24O12 | 7.623 | 6 | −189.36404 | 0.038 | 0.0118 |
| VASP | r2scan+rvv10 | 600 | H24O12 | 7.623 | 16 | −189.36405 | −0.232 | 0.0119 |
| VASP | r2scan+rvv10 (spin) | 500 | H24O12 | 7.799 | 6 | −189.14530 |  | 0.1302 |
| VASP | r2scan+rvv10 | 600 | H24O12 | 7.701 | 6 | −189.29032 | 0.011 | 0.0062 |
| VASP | r2scan+rvv10 | 600 | H24O12 | 7.701 | 18 | −189.29003 | −0.193 | 0.0065 |
| VASP | r2scan+rvv10 (spin) | 500 | H8O4 | 6.227 | 12 | −63.04217 |  | 0.1829 |
| VASP | r2scan+rvv10 | 600 | H8O4 | 6.064 | 12 | −63.09340 | 0.126 | 0.0226 |
| VASP | r2scan+rvv10 | 600 | H8O4 | 6.064 | 40 | −63.09294 | −0.169 | 0.0225 |
| VASP | r2scan+rvv10 (spin) | 500 | Rb1O3H5 | 9.579 | 12 | −61.48218 |  | 0.1414 |
| VASP | r2scan+rvv10 | 600 | Rb1O3H5 | 9.508 | 9 | −61.50542 | 0.019 | 0.0100 |
| VASP | r2scan+rvv10 | 600 | Rb1O3H5 | 9.508 | 36 | −61.50583 | −0.147 | 0.0112 |
| VASP | r2scan+rvv10 (spin) | 500 | Rb4Ta20O52 | 13.680 | 4 | −1613.18502 |  | 0.2390 |
| VASP | r2scan+rvv10 | 600 | Rb4Ta20O52 | 13.525 | 3 | −1613.35506 | 0.012 | 0.0123 |
| VASP | r2scan+rvv10 | 600 | Rb4Ta20O52 | 13.525 | 12 | −1613.36731 | 0.003 | 0.0135 |
| VASP | r2scan+rvv10 (spin) | 500 | Rb4H28O16 | 10.040 | 6 | −308.69842 |  | 0.1888 |
| VASP | r2scan+rvv10 | 600 | Rb4H28O16 | 9.817 | 5 | −308.89949 | 0.023 | 0.0255 |
| VASP | r2scan+rvv10 | 600 | Rb4H28O16 | 9.817 | 18 | −308.90082 | −0.118 | 0.0254 |
